# Thermoelectric transport: Sr4Cu8Si5Se3O24, polymorph F2

The nominal charges in Sr4Cu8Si5Se3O24 are Sr +2, Cu +1, Si +4, Se +4 and O -2.

Seebeck coefficient from the bands alone at 300 K, by net doping, for F2-1 with a gap of 3.96 eV, in μV/K (VASP, r²SCAN without spin–orbit coupling; BoltzTraP2; ± is the largest change with a tenth of the k-points left out)
| State | Carriers | 10¹⁸ per cm³ | 10¹⁹ | 10²⁰ | 10¹⁹, with the rate following the density of states |
| --- | --- | --- | --- | --- | --- |
| F2-1 | electrons (too heavy for band transport) | −691 | −492 ± 1 | −293 | −480 |

Flat bands
The holes of F2-1 have a mass over 30, so a band's Seebeck coefficient doesn't apply to them.

No power factor or zT
Neither is given for holes and electrons, since their scattering wasn't calculated.
